# Tests for magnetic moments: BeCr2Pt2F12

The nominal charges in BeCr2Pt2F12 are Be +2, Cr +3, Pt +2 and F -1.

Our DFT code, spin-polarised r²SCAN+U with U in eV of Cr 2.99, Pt 2.78, polymorph F1 (state F1-1), seeded moments: free atoms (some lines and columns)
Crystal: 51 atoms, lattice volume = 624.909 Å³
Starting moments: Σ|m| = 30 μB on 12 of 51 sites
SCF iter   1: dr2=3.81e5  M=4.680 μB ∫|m|=5.173 μB
SCF iter   2: dr2=1.91e5  M=6.912 μB ∫|m|=7.841 μB
SCF iter  19: F=-124952.441550 eV  dr2=3.84e0  M=18.000 μB ∫|m|=18.703 μB
SCF iter  36: F=-124953.744341 eV  dr2=6.31e-6  M=18.000 μB ∫|m|=18.770 μB
SCF converged after 36 iterations
Magnetization: 18.0000 μB (234.0000 up, 216.0000 down)
Absolute magnetization: 18.8006 μB (∫|ρ↑−ρ↓|, with the PAW one-centre terms)
E sigma→0 (E₀):  -124953.744341 eV

Our DFT code, spin-polarised r²SCAN+U with U in eV of Cr 2.99, Pt 2.78, polymorph F1 (state F1-1), seeded moments: nominal charges (some lines and columns)
Crystal: 51 atoms, lattice volume = 624.909 Å³
Starting moments: Σ|m| = 28.5 μB on 12 of 51 sites
SCF iter   1: dr2=3.81e5  M=4.336 μB ∫|m|=4.880 μB
SCF iter   2: dr2=1.77e5  M=4.926 μB ∫|m|=6.445 μB
SCF iter  21: F=-124952.468465 eV  dr2=1.97e0  M=18.000 μB ∫|m|=18.822 μB
SCF iter  41: F=-124953.744339 eV  dr2=6.83e-6  M=18.000 μB ∫|m|=18.769 μB
SCF converged after 41 iterations
Magnetization: 18.0000 μB (234.0000 up, 216.0000 down)
Absolute magnetization: 18.7998 μB (∫|ρ↑−ρ↓|, with the PAW one-centre terms)
E sigma→0 (E₀):  -124953.744339 eV

Our DFT code, spin-polarised r²SCAN+U with U in eV of Cr 2.99, Pt 2.78, polymorph F1 (state F1-1), seeded moments: last state (some lines and columns)
Crystal: 51 atoms, lattice volume = 624.909 Å³
Starting moments: Σ|m| = 16.74 μB on 6 of 51 sites
SCF iter   1: dr2=3.81e5  M=1.204 μB ∫|m|=1.728 μB
SCF iter   2: dr2=1.47e5  M=7.631 μB ∫|m|=8.446 μB
SCF iter  25: F=-124463.820122 eV  dr2=5.01e2  M=20.000 μB ∫|m|=24.638 μB
SCF iter  49: F=-124953.744335 eV  dr2=2.81e-5  M=18.000 μB ∫|m|=18.771 μB
SCF converged after 49 iterations
Magnetization: 18.0000 μB (234.0000 up, 216.0000 down)
Absolute magnetization: 18.8019 μB (∫|ρ↑−ρ↓|, with the PAW one-centre terms)
E sigma→0 (E₀):  -124953.744335 eV

Our DFT code, spin-polarised r²SCAN+U with U in eV of Cr 3.07, Pt 2.78, polymorph S1, seeded moments: free atoms (some lines and columns)
Crystal: 34 atoms, lattice volume = 416.197 Å³
Starting moments: Σ|m| = 20 μB on 8 of 34 sites
SCF iter   1: F=-82532.273297 eV  dr2=8.36e2  M=10.970 μB ∫|m|=17.742 μB
SCF iter   2: F=-83092.322760 eV  dr2=2.36e2  M=7.824 μB ∫|m|=11.351 μB
SCF iter  11: F=-83301.311101 eV  dr2=1.90e0  M=12.000 μB ∫|m|=12.383 μB
SCF iter  20: F=-83302.443738 eV  dr2=1.31e-5  M=12.000 μB ∫|m|=12.488 μB
SCF converged after 20 iterations
Magnetization: 12.0000 μB (156.0000 up, 144.0000 down)
Absolute magnetization: 12.5079 μB (∫|ρ↑−ρ↓|, with the PAW one-centre terms)
E sigma→0 (E₀):  -83302.443738 eV

Our DFT code, spin-polarised r²SCAN+U with U in eV of Cr 3.07, Pt 2.78, polymorph S1, seeded moments: nominal charges (some lines and columns)
Crystal: 34 atoms, lattice volume = 416.197 Å³
Starting moments: Σ|m| = 19 μB on 8 of 34 sites
SCF iter   1: dr2=6.80e2  M=9.683 μB ∫|m|=15.477 μB
SCF iter   2: dr2=9.52e1  M=12.000 μB ∫|m|=14.376 μB
SCF iter  13: F=-83301.259677 eV  dr2=2.01e0  M=12.000 μB ∫|m|=12.519 μB
SCF iter  24: F=-83302.443736 eV  dr2=2.61e-6  M=12.000 μB ∫|m|=12.487 μB
SCF converged after 24 iterations
Magnetization: 12.0000 μB (156.0000 up, 144.0000 down)
Absolute magnetization: 12.5069 μB (∫|ρ↑−ρ↓|, with the PAW one-centre terms)
E sigma→0 (E₀):  -83302.443736 eV

Our DFT code, spin-polarised r²SCAN+U with U in eV of Cr 3.07, Pt 2.78, polymorph S1, seeded moments: last state (some lines and columns)
Crystal: 34 atoms, lattice volume = 416.197 Å³
Starting moments: Σ|m| = 11.16 μB on 4 of 34 sites
SCF iter   1: dr2=7.19e2  M=9.479 μB ∫|m|=15.504 μB
SCF iter   2: dr2=4.73e1  M=12.000 μB ∫|m|=12.962 μB
SCF iter   8: dr2=4.09e-2  M=12.000 μB ∫|m|=12.473 μB
SCF iter  14: F=-83302.443746 eV  dr2=2.73e-5  M=12.000 μB ∫|m|=12.487 μB
SCF converged after 14 iterations
Magnetization: 12.0000 μB (156.0000 up, 144.0000 down)
Absolute magnetization: 12.5078 μB (∫|ρ↑−ρ↓|, with the PAW one-centre terms)
E sigma→0 (E₀):  -83302.443746 eV

Our DFT code, spin-polarised r²SCAN+U with U in eV of Cr 2.97, Pt 2.79, polymorph S2, seeded moments: free atoms (some lines and columns)
Crystal: 51 atoms, lattice volume = 621.649 Å³
Starting moments: Σ|m| = 30 μB on 12 of 51 sites
SCF iter   1: F=-123798.767682 eV  dr2=1.25e3  M=16.180 μB ∫|m|=26.668 μB
SCF iter   2: F=-124633.901725 eV  dr2=3.60e2  M=11.555 μB ∫|m|=16.827 μB
SCF iter  11: F=-124952.200933 eV  dr2=2.83e0  M=18.000 μB ∫|m|=18.568 μB
SCF iter  20: F=-124953.886559 eV  dr2=1.72e-5  M=18.000 μB ∫|m|=18.725 μB
SCF converged after 20 iterations
Magnetization: 18.0000 μB (234.0000 up, 216.0000 down)
Absolute magnetization: 18.7554 μB (∫|ρ↑−ρ↓|, with the PAW one-centre terms)
E sigma→0 (E₀):  -124953.886559 eV

Our DFT code, spin-polarised r²SCAN+U with U in eV of Cr 2.97, Pt 2.79, polymorph S2, seeded moments: nominal charges (some lines and columns)
Crystal: 51 atoms, lattice volume = 621.649 Å³
Starting moments: Σ|m| = 28.5 μB on 12 of 51 sites
SCF iter   1: dr2=1.03e3  M=14.326 μB ∫|m|=23.324 μB
SCF iter   2: dr2=1.46e2  M=18.000 μB ∫|m|=21.542 μB
SCF iter  13: F=-124952.142376 eV  dr2=2.95e0  M=18.000 μB ∫|m|=18.778 μB
SCF iter  24: F=-124953.886557 eV  dr2=3.82e-6  M=18.000 μB ∫|m|=18.724 μB
SCF converged after 24 iterations
Magnetization: 18.0000 μB (234.0000 up, 216.0000 down)
Absolute magnetization: 18.7539 μB (∫|ρ↑−ρ↓|, with the PAW one-centre terms)
E sigma→0 (E₀):  -124953.886557 eV

Our DFT code, spin-polarised r²SCAN+U with U in eV of Cr 2.97, Pt 2.79, polymorph S2, seeded moments: last state (some lines and columns)
Crystal: 51 atoms, lattice volume = 621.649 Å³
Starting moments: Σ|m| = 16.74 μB on 6 of 51 sites
SCF iter   1: dr2=1.08e3  M=14.095 μB ∫|m|=23.274 μB
SCF iter   2: dr2=7.19e1  M=17.998 μB ∫|m|=19.438 μB
SCF iter   8: dr2=6.06e-2  M=18.000 μB ∫|m|=18.710 μB
SCF iter  15: F=-124953.886581 eV  dr2=6.25e-6  M=18.000 μB ∫|m|=18.726 μB
SCF converged after 15 iterations
Magnetization: 18.0000 μB (234.0000 up, 216.0000 down)
Absolute magnetization: 18.7559 μB (∫|ρ↑−ρ↓|, with the PAW one-centre terms)
E sigma→0 (E₀):  -124953.886581 eV

Our DFT code, spin-polarised r²SCAN+U with U in eV of Cr 3.11, Pt 2.8, polymorph S24, seeded moments: free atoms (some lines and columns)
Crystal: 51 atoms, lattice volume = 669.398 Å³
Starting moments: Σ|m| = 30 μB on 12 of 51 sites
SCF iter   1: F=-65177.862910 eV  dr2=6.08e4  M=4.484 μB ∫|m|=5.557 μB
SCF iter   2: F=-122034.904668 eV  dr2=3.23e3  M=12.000 μB ∫|m|=14.637 μB
SCF iter  15: F=-124950.569952 eV  dr2=4.14e0  M=18.021 μB ∫|m|=18.612 μB
SCF iter  28: F=-124953.506923 eV  dr2=2.96e-5  M=18.000 μB ∫|m|=18.639 μB
SCF converged after 28 iterations
Magnetization: 18.0000 μB (234.0000 up, 216.0000 down)
Absolute magnetization: 18.6699 μB (∫|ρ↑−ρ↓|, with the PAW one-centre terms)
E sigma→0 (E₀):  -124953.506923 eV

Our DFT code, spin-polarised r²SCAN+U with U in eV of Cr 3.11, Pt 2.8, polymorph S24, seeded moments: nominal charges (some lines and columns)
Crystal: 51 atoms, lattice volume = 669.398 Å³
Starting moments: Σ|m| = 28.5 μB on 12 of 51 sites
SCF iter   1: dr2=6.24e4  M=5.799 μB ∫|m|=6.365 μB
SCF iter   2: dr2=2.75e3  M=13.063 μB ∫|m|=16.022 μB
SCF iter  12: F=-124952.360443 eV  dr2=1.94e0  M=18.000 μB ∫|m|=20.249 μB
SCF iter  22: F=-124953.506924 eV  dr2=6.57e-6  M=18.000 μB ∫|m|=18.640 μB
SCF converged after 22 iterations
Magnetization: 18.0000 μB (234.0000 up, 216.0000 down)
Absolute magnetization: 18.6704 μB (∫|ρ↑−ρ↓|, with the PAW one-centre terms)
E sigma→0 (E₀):  -124953.506924 eV

Our DFT code, spin-polarised r²SCAN+U with U in eV of Cr 3.11, Pt 2.8, polymorph S24, seeded moments: last state (some lines and columns)
Crystal: 51 atoms, lattice volume = 669.398 Å³
Starting moments: Σ|m| = 16.84 μB on 6 of 51 sites
SCF iter   1: dr2=6.16e4  M=3.085 μB ∫|m|=3.764 μB
SCF iter   2: dr2=4.49e3  M=8.205 μB ∫|m|=10.391 μB
SCF iter  24: F=-124944.865676 eV  dr2=1.16e1  M=17.406 μB ∫|m|=18.736 μB
SCF iter  47: F=-124953.506920 eV  dr2=4.15e-5  M=18.000 μB ∫|m|=18.640 μB
SCF converged after 47 iterations
Magnetization: 18.0000 μB (234.0000 up, 216.0000 down)
Absolute magnetization: 18.6701 μB (∫|ρ↑−ρ↓|, with the PAW one-centre terms)
E sigma→0 (E₀):  -124953.506920 eV

Our DFT code, spin-polarised r²SCAN+U with U in eV of Cr 3.11, Pt 2.8, polymorph S25, seeded moments: free atoms (some lines and columns)
Crystal: 51 atoms, lattice volume = 670.293 Å³
Starting moments: Σ|m| = 30 μB on 12 of 51 sites
SCF iter   1: F=-65390.718799 eV  dr2=6.06e4  M=4.223 μB ∫|m|=5.410 μB
SCF iter   2: F=-100993.964789 eV  dr2=2.44e4  M=10.504 μB ∫|m|=14.326 μB
SCF iter  26: F=-124524.137945 eV  dr2=4.31e2  M=20.000 μB ∫|m|=26.857 μB
SCF iter  50: F=-124953.482769 eV  dr2=3.39e-5  M=18.000 μB ∫|m|=18.639 μB
SCF converged after 50 iterations
Magnetization: 18.0000 μB (234.0000 up, 216.0000 down)
Absolute magnetization: 18.6696 μB (∫|ρ↑−ρ↓|, with the PAW one-centre terms)
E sigma→0 (E₀):  -124953.482769 eV

Our DFT code, spin-polarised r²SCAN+U with U in eV of Cr 3.11, Pt 2.8, polymorph S25, seeded moments: nominal charges (some lines and columns)
Crystal: 51 atoms, lattice volume = 670.293 Å³
Starting moments: Σ|m| = 28.5 μB on 12 of 51 sites
SCF iter   1: dr2=6.25e4  M=5.844 μB ∫|m|=6.431 μB
SCF iter   2: dr2=2.19e3  M=13.106 μB ∫|m|=15.063 μB
SCF iter  18: F=-124952.279244 eV  dr2=2.00e0  M=18.000 μB ∫|m|=19.012 μB
SCF iter  34: F=-124953.482774 eV  dr2=1.96e-5  M=18.000 μB ∫|m|=18.638 μB
SCF converged after 34 iterations
Magnetization: 18.0000 μB (234.0000 up, 216.0000 down)
Absolute magnetization: 18.6689 μB (∫|ρ↑−ρ↓|, with the PAW one-centre terms)
E sigma→0 (E₀):  -124953.482774 eV

Our DFT code, spin-polarised r²SCAN+U with U in eV of Cr 3.11, Pt 2.8, polymorph S25, seeded moments: last state (some lines and columns)
Crystal: 51 atoms, lattice volume = 670.293 Å³
Starting moments: Σ|m| = 16.84 μB on 6 of 51 sites
SCF iter   1: dr2=6.15e4  M=2.846 μB ∫|m|=3.777 μB
SCF iter   2: dr2=3.92e3  M=9.650 μB ∫|m|=11.341 μB
SCF iter  11: F=-124952.688512 eV  dr2=1.57e0  M=18.000 μB ∫|m|=18.685 μB
SCF iter  20: F=-124953.482778 eV  dr2=9.72e-6  M=18.000 μB ∫|m|=18.638 μB
SCF converged after 20 iterations
Magnetization: 18.0000 μB (234.0000 up, 216.0000 down)
Absolute magnetization: 18.6689 μB (∫|ρ↑−ρ↓|, with the PAW one-centre terms)
E sigma→0 (E₀):  -124953.482778 eV

Our DFT code, spin-polarised r²SCAN+U with U in eV of Cr 2.97, Pt 2.79, polymorph S3, seeded moments: free atoms (some lines and columns)
Crystal: 51 atoms, lattice volume = 622.462 Å³
Starting moments: Σ|m| = 30 μB on 12 of 51 sites
SCF iter   1: F=-123790.132506 eV  dr2=1.26e3  M=16.158 μB ∫|m|=26.733 μB
SCF iter   2: F=-124624.184883 eV  dr2=3.70e2  M=11.252 μB ∫|m|=16.599 μB
SCF iter  11: F=-124952.167828 eV  dr2=2.88e0  M=18.000 μB ∫|m|=18.568 μB
SCF iter  20: F=-124953.883472 eV  dr2=1.65e-5  M=18.000 μB ∫|m|=18.723 μB
SCF converged after 20 iterations
Magnetization: 18.0000 μB (234.0000 up, 216.0000 down)
Absolute magnetization: 18.7535 μB (∫|ρ↑−ρ↓|, with the PAW one-centre terms)
E sigma→0 (E₀):  -124953.883472 eV

Our DFT code, spin-polarised r²SCAN+U with U in eV of Cr 2.97, Pt 2.79, polymorph S3, seeded moments: nominal charges (some lines and columns)
Crystal: 51 atoms, lattice volume = 622.462 Å³
Starting moments: Σ|m| = 28.5 μB on 12 of 51 sites
SCF iter   1: dr2=1.04e3  M=14.462 μB ∫|m|=23.269 μB
SCF iter   2: dr2=1.50e2  M=18.000 μB ∫|m|=21.553 μB
SCF iter  13: F=-124952.057231 eV  dr2=3.10e0  M=18.000 μB ∫|m|=18.772 μB
SCF iter  24: F=-124953.883470 eV  dr2=3.63e-6  M=18.000 μB ∫|m|=18.722 μB
SCF converged after 24 iterations
Magnetization: 18.0000 μB (234.0000 up, 216.0000 down)
Absolute magnetization: 18.7521 μB (∫|ρ↑−ρ↓|, with the PAW one-centre terms)
E sigma→0 (E₀):  -124953.883470 eV

Our DFT code, spin-polarised r²SCAN+U with U in eV of Cr 2.97, Pt 2.79, polymorph S3, seeded moments: last state (some lines and columns)
Crystal: 51 atoms, lattice volume = 622.462 Å³
Starting moments: Σ|m| = 16.74 μB on 6 of 51 sites
SCF iter   1: dr2=1.10e3  M=14.111 μB ∫|m|=23.271 μB
SCF iter   2: dr2=7.33e1  M=17.995 μB ∫|m|=19.428 μB
SCF iter   8: dr2=6.13e-2  M=18.000 μB ∫|m|=18.705 μB
SCF iter  15: F=-124953.883492 eV  dr2=6.67e-6  M=18.000 μB ∫|m|=18.723 μB
SCF converged after 15 iterations
Magnetization: 18.0000 μB (234.0000 up, 216.0000 down)
Absolute magnetization: 18.7540 μB (∫|ρ↑−ρ↓|, with the PAW one-centre terms)
E sigma→0 (E₀):  -124953.883492 eV

Our DFT code, spin-polarised r²SCAN+U with U in eV of Cr 2.96, Pt 2.79, polymorph S4, seeded moments: free atoms (some lines and columns)
Crystal: 51 atoms, lattice volume = 623.900 Å³
Starting moments: Σ|m| = 30 μB on 12 of 51 sites
SCF iter   1: F=-123798.458793 eV  dr2=1.26e3  M=16.104 μB ∫|m|=26.731 μB
SCF iter   2: F=-124632.741242 eV  dr2=3.61e2  M=11.511 μB ∫|m|=16.779 μB
SCF iter  11: F=-124952.245021 eV  dr2=2.83e0  M=18.000 μB ∫|m|=18.570 μB
SCF iter  20: F=-124953.932263 eV  dr2=1.77e-5  M=18.000 μB ∫|m|=18.727 μB
SCF converged after 20 iterations
Magnetization: 18.0000 μB (234.0000 up, 216.0000 down)
Absolute magnetization: 18.7574 μB (∫|ρ↑−ρ↓|, with the PAW one-centre terms)
E sigma→0 (E₀):  -124953.932263 eV

Our DFT code, spin-polarised r²SCAN+U with U in eV of Cr 2.96, Pt 2.79, polymorph S4, seeded moments: nominal charges (some lines and columns)
Crystal: 51 atoms, lattice volume = 623.900 Å³
Starting moments: Σ|m| = 28.5 μB on 12 of 51 sites
SCF iter   1: dr2=1.03e3  M=14.227 μB ∫|m|=23.382 μB
SCF iter   2: dr2=1.47e2  M=18.000 μB ∫|m|=21.548 μB
SCF iter  13: F=-124952.129614 eV  dr2=3.06e0  M=18.000 μB ∫|m|=18.779 μB
SCF iter  24: F=-124953.932261 eV  dr2=3.47e-6  M=18.000 μB ∫|m|=18.726 μB
SCF converged after 24 iterations
Magnetization: 18.0000 μB (234.0000 up, 216.0000 down)
Absolute magnetization: 18.7559 μB (∫|ρ↑−ρ↓|, with the PAW one-centre terms)
E sigma→0 (E₀):  -124953.932261 eV

Our DFT code, spin-polarised r²SCAN+U with U in eV of Cr 2.96, Pt 2.79, polymorph S4, seeded moments: last state (some lines and columns)
Crystal: 51 atoms, lattice volume = 623.900 Å³
Starting moments: Σ|m| = 16.74 μB on 6 of 51 sites
SCF iter   1: dr2=1.08e3  M=14.108 μB ∫|m|=23.326 μB
SCF iter   2: dr2=7.16e1  M=17.998 μB ∫|m|=19.423 μB
SCF iter   8: dr2=6.08e-2  M=18.000 μB ∫|m|=18.712 μB
SCF iter  15: F=-124953.932282 eV  dr2=6.05e-6  M=18.000 μB ∫|m|=18.728 μB
SCF converged after 15 iterations
Magnetization: 18.0000 μB (234.0000 up, 216.0000 down)
Absolute magnetization: 18.7580 μB (∫|ρ↑−ρ↓|, with the PAW one-centre terms)
E sigma→0 (E₀):  -124953.932282 eV

Our DFT code, spin-polarised r²SCAN+U with U in eV of Cr 3.07, Pt 2.78, polymorph S5, seeded moments: free atoms (some lines and columns)
Crystal: 17 atoms, lattice volume = 207.605 Å³
Starting moments: Σ|m| = 10 μB on 4 of 17 sites
SCF iter   1: F=-41270.059286 eV  dr2=4.14e2  M=5.245 μB ∫|m|=8.942 μB
SCF iter   2: F=-41548.011338 eV  dr2=1.16e2  M=3.833 μB ∫|m|=5.610 μB
SCF iter  12: F=-41651.048563 eV  dr2=2.99e-1  M=6.000 μB ∫|m|=6.189 μB
SCF iter  22: F=-41651.219828 eV  dr2=1.00e-5  M=6.000 μB ∫|m|=6.246 μB
SCF converged after 22 iterations
Magnetization: 6.0000 μB (78.0000 up, 72.0000 down)
Absolute magnetization: 6.2560 μB (∫|ρ↑−ρ↓|, with the PAW one-centre terms)
E sigma→0 (E₀):  -41651.219828 eV

Our DFT code, spin-polarised r²SCAN+U with U in eV of Cr 3.07, Pt 2.78, polymorph S5, seeded moments: nominal charges (some lines and columns)
Crystal: 17 atoms, lattice volume = 207.605 Å³
Starting moments: Σ|m| = 9.5 μB on 4 of 17 sites
SCF iter   1: dr2=3.42e2  M=4.532 μB ∫|m|=7.939 μB
SCF iter   2: dr2=4.76e1  M=6.000 μB ∫|m|=7.202 μB
SCF iter  12: F=-41650.584820 eV  dr2=1.07e0  M=6.000 μB ∫|m|=6.302 μB
SCF iter  23: F=-41651.219812 eV  dr2=2.88e-6  M=6.000 μB ∫|m|=6.245 μB
SCF converged after 23 iterations
Magnetization: 6.0000 μB (78.0000 up, 72.0000 down)
Absolute magnetization: 6.2550 μB (∫|ρ↑−ρ↓|, with the PAW one-centre terms)
E sigma→0 (E₀):  -41651.219812 eV

Our DFT code, spin-polarised r²SCAN+U with U in eV of Cr 3.07, Pt 2.78, polymorph S5, seeded moments: last state (some lines and columns)
Crystal: 17 atoms, lattice volume = 207.605 Å³
Starting moments: Σ|m| = 5.58 μB on 2 of 17 sites
SCF iter   1: dr2=3.58e2  M=4.527 μB ∫|m|=7.846 μB
SCF iter   2: dr2=2.41e1  M=5.936 μB ∫|m|=6.456 μB
SCF iter   8: dr2=1.93e-2  M=6.000 μB ∫|m|=6.239 μB
SCF iter  14: F=-41651.219828 eV  dr2=1.35e-5  M=6.000 μB ∫|m|=6.246 μB
SCF converged after 14 iterations
Magnetization: 6.0000 μB (78.0000 up, 72.0000 down)
Absolute magnetization: 6.2558 μB (∫|ρ↑−ρ↓|, with the PAW one-centre terms)
E sigma→0 (E₀):  -41651.219828 eV

Our DFT code, spin-polarised r²SCAN+U with U in eV of Cr 3.07, Pt 2.78, polymorph S6, seeded moments: free atoms (some lines and columns)
Crystal: 17 atoms, lattice volume = 206.927 Å³
Starting moments: Σ|m| = 10 μB on 4 of 17 sites
SCF iter   1: F=-41268.628809 eV  dr2=4.16e2  M=5.305 μB ∫|m|=8.906 μB
SCF iter   2: F=-41548.742109 eV  dr2=1.15e2  M=3.885 μB ∫|m|=5.635 μB
SCF iter  12: F=-41651.030782 eV  dr2=3.02e-1  M=6.000 μB ∫|m|=6.186 μB
SCF iter  22: F=-41651.204368 eV  dr2=1.08e-5  M=6.000 μB ∫|m|=6.245 μB
SCF converged after 22 iterations
Magnetization: 6.0000 μB (78.0000 up, 72.0000 down)
Absolute magnetization: 6.2551 μB (∫|ρ↑−ρ↓|, with the PAW one-centre terms)
E sigma→0 (E₀):  -41651.204368 eV

Our DFT code, spin-polarised r²SCAN+U with U in eV of Cr 3.07, Pt 2.78, polymorph S6, seeded moments: nominal charges (some lines and columns)
Crystal: 17 atoms, lattice volume = 206.927 Å³
Starting moments: Σ|m| = 9.5 μB on 4 of 17 sites
SCF iter   1: dr2=3.43e2  M=4.592 μB ∫|m|=7.911 μB
SCF iter   2: dr2=4.79e1  M=6.000 μB ∫|m|=7.199 μB
SCF iter  10: F=-41650.687011 eV  dr2=5.19e-2  M=6.028 μB ∫|m|=7.032 μB
SCF iter  18: F=-41651.204349 eV  dr2=4.52e-6  M=6.000 μB ∫|m|=6.246 μB
SCF converged after 18 iterations
Magnetization: 6.0000 μB (78.0000 up, 72.0000 down)
Absolute magnetization: 6.2560 μB (∫|ρ↑−ρ↓|, with the PAW one-centre terms)
E sigma→0 (E₀):  -41651.204349 eV

Our DFT code, spin-polarised r²SCAN+U with U in eV of Cr 3.07, Pt 2.78, polymorph S6, seeded moments: last state (some lines and columns)
Crystal: 17 atoms, lattice volume = 206.927 Å³
Starting moments: Σ|m| = 5.58 μB on 2 of 17 sites
SCF iter   1: dr2=3.59e2  M=4.553 μB ∫|m|=7.845 μB
SCF iter   2: dr2=2.39e1  M=5.938 μB ∫|m|=6.446 μB
SCF iter   8: dr2=1.92e-2  M=6.000 μB ∫|m|=6.238 μB
SCF iter  14: F=-41651.204368 eV  dr2=1.24e-5  M=6.000 μB ∫|m|=6.245 μB
SCF converged after 14 iterations
Magnetization: 6.0000 μB (78.0000 up, 72.0000 down)
Absolute magnetization: 6.2549 μB (∫|ρ↑−ρ↓|, with the PAW one-centre terms)
E sigma→0 (E₀):  -41651.204368 eV
